# A pull to the peak of the stress for S2: MgCu2Se3O8

Its self-consistent runs, the preliminary ones and those for corrections included. Energies and band edges depend on the cutoff and k-points, and different programs and functionals share no zero. A gap that is reported also takes in k-points off these meshes
| Program | Functional | Cutoff (eV) | Cell | Å³/atom | k-points | Energy (eV) | Band edges on its mesh (eV) | Pressure (GPa) | Largest force (eV/Å) |
| --- | --- | --- | --- | --- | --- | --- | --- | --- | --- |
| Our DFT code | r2scan+rvv10 | 500 | Cu8Mg4Se12O32 | 13.484 | 8 | −144627.66750 | 7.7533 9.7841 | −0.004 | 0.0065 |
| Our DFT code | r2scan+rvv10 | 500 | Cu8Mg4Se12O32 | 13.484 | 31 | −144627.66758 | 7.7612 9.7679 | −0.004 | 0.0065 |
| Our DFT code | r2scan+rvv10 | 500 | Cu8Mg4Se12O32 | 13.543 | 13 | −144627.64680 | 7.6963 9.7089 | −0.332 | 0.0016 |
| Our DFT code | r2scan+rvv10 | 500 | Cu8Mg4Se12O32 | 13.679 | 13 | −144627.63211 | 7.5644 9.5944 | −0.660 | 0.0016 |
| Our DFT code | r2scan+rvv10 | 500 | Cu8Mg4Se12O32 | 13.679 | 13 | −144627.61953 | 7.5561 9.5813 | −0.883 | 0.0011 |
| Our DFT code | r2scan+rvv10 | 500 | Cu8Mg4Se12O32 | 13.542 | 13 | −144627.63624 | 7.6987 9.6972 | −0.337 | 0.0009 |
| Our DFT code | r2scan+rvv10 | 500 | Cu8Mg4Se12O32 | 13.542 | 13 | −144627.63417 | 7.6951 9.7046 | −0.273 | 0.0019 |
| Our DFT code | r2scan+rvv10 | 500 | Cu8Mg4Se12O32 | 13.542 | 13 | −144627.63615 | 7.6985 9.7063 | −0.369 | 0.0020 |
| Our DFT code | r2scan+rvv10 | 500 | Cu8Mg4Se12O32 | 13.529 | 13 | −144627.64721 | 7.7101 9.7193 | −0.284 | 0.0010 |
| Our DFT code | r2scan+rvv10 | 500 | Cu8Mg4Se12O32 | 13.656 | 13 | −144627.36030 | 7.5900 9.5958 | −0.988 | 0.0016 |
| Our DFT code | r2scan+rvv10 | 500 | Cu8Mg4Se12O32 | 13.681 | 13 | −144627.36095 | 7.5650 9.5742 | −1.066 | 0.0020 |
| Our DFT code | r2scan+rvv10 | 500 | Cu8Mg4Se12O32 | 13.865 | 13 | −144626.55694 | 7.4180 9.4051 | −1.718 | 0.0093 |
| Our DFT code | r2scan+rvv10 | 500 | Cu8Mg4Se12O32 | 13.893 | 13 | −144626.56037 | 7.3918 9.3790 | −1.805 | 0.0109 |
| Our DFT code | r2scan+rvv10 | 500 | Cu8Mg4Se12O32 | 14.085 | 13 | −144625.47529 | 7.2647 9.2056 | −2.159 | 0.0098 |
| Our DFT code | r2scan+rvv10 | 500 | Cu8Mg4Se12O32 | 14.086 | 13 | −144625.48388 | 7.2623 9.2057 | −2.192 | 0.0062 |
| Our DFT code | r2scan+rvv10 | 500 | Cu8Mg4Se12O32 | 14.074 | 13 | −144625.48477 | 7.2735 9.2162 | −2.180 | 0.0065 |
| Our DFT code | r2scan+rvv10 | 500 | Cu8Mg4Se12O32 | 14.233 | 13 | −144624.33227 | 7.2709 9.0604 | −2.280 | 0.0054 |
| Our DFT code | r2scan+rvv10 | 500 | Cu8Mg4Se12O32 | 14.197 | 13 | −144624.33757 | 7.3076 9.0865 | −2.249 | 0.0112 |
| Our DFT code | r2scan+rvv10 | 500 | Cu8Mg4Se12O32 | 14.294 | 13 | −144623.16529 | 7.2767 9.0347 | −2.217 | 0.0094 |
| Our DFT code | r2scan+rvv10 | 500 | Cu8Mg4Se12O32 | 14.352 | 13 | −144623.17383 | 7.2253 8.9869 | −2.319 | 0.0073 |
| Our DFT code | r2scan+rvv10 | 500 | Cu8Mg4Se12O32 | 14.355 | 13 | −144623.17425 | 7.2229 8.9838 | −2.331 | 0.0093 |
| Our DFT code | r2scan+rvv10 | 500 | Cu8Mg4Se12O32 | 14.492 | 13 | −144622.80731 | 6.7022 8.8278 | −1.033 | 0.0104 |
| Our DFT code | r2scan+rvv10 | 500 | Cu8Mg4Se12O32 | 14.689 | 13 | −144623.75043 | 6.6773 8.7069 | −0.732 | 0.0050 |
| Our DFT code | r2scan+rvv10 | 500 | Cu8Mg4Se12O32 | 14.861 | 13 | −144623.98117 | 6.5109 8.5228 | −1.145 | 0.0091 |
| Our DFT code | r2scan+rvv10 | 500 | Cu8Mg4Se12O32 | 15.106 | 13 | −144624.14364 | 6.2990 8.3563 | −1.149 | 0.0083 |
| Our DFT code | r2scan+rvv10 | 500 | Cu8Mg4Se12O32 | 15.202 | 13 | −144624.16532 | 6.2176 8.2956 | −1.133 | 0.0026 |
| Our DFT code | r2scan+rvv10 | 500 | Cu8Mg4Se12O32 | 15.215 | 13 | −144624.16574 | 6.2056 8.2858 | −1.165 | 0.0096 |
| Our DFT code | r2scan+rvv10 | 500 | Cu8Mg4Se12O32 | 15.233 | 13 | −144624.16640 | 6.1920 8.2763 | −1.196 | 0.0054 |
| Our DFT code | r2scan+rvv10 | 500 | Cu8Mg4Se12O32 | 15.246 | 13 | −144624.16639 | 6.1817 8.2684 | −1.219 | 0.0065 |
| Our DFT code | r2scan+rvv10 | 500 | Cu8Mg4Se12O32 | 15.308 | 13 | −144624.16459 | 6.1309 8.2320 | −1.325 | 0.0054 |
| Our DFT code | r2scan+rvv10 | 500 | Cu8Mg4Se12O32 | 15.275 | 13 | −144624.16655 | 6.1583 8.2512 | −1.260 | 0.0067 |
| Our DFT code | r2scan+rvv10 | 500 | Cu8Mg4Se12O32 | 14.426 | 13 | −144623.22617 | 6.9034 8.9750 | −1.309 | 0.0077 |
| Our DFT code | r2scan+rvv10 | 500 | Cu8Mg4Se12O32 | 14.624 | 13 | −144623.40862 | 6.7865 8.8753 | −1.574 | 0.0091 |
| Our DFT code | r2scan+rvv10 | 500 | Cu8Mg4Se12O32 | 14.819 | 13 | −144623.44254 | 6.6432 8.7479 | −1.888 | 0.0102 |
| Our DFT code | r2scan+rvv10 | 500 | Cu8Mg4Se12O32 | 14.854 | 13 | −144623.44823 | 6.6116 8.7130 | −1.982 | 0.0036 |
| Our DFT code | r2scan+rvv10 | 500 | Cu8Mg4Se12O32 | 14.860 | 13 | −144623.44886 | 6.6066 8.7090 | −1.971 | 0.0046 |
| Our DFT code | r2scan+rvv10 | 500 | Cu8Mg4Se12O32 | 14.278 | 13 | −144623.75692 | 7.2719 9.0260 | −2.296 | 0.0116 |
| Our DFT code | r2scan+rvv10 | 500 | Cu8Mg4Se12O32 | 14.612 | 13 | −144623.64312 | 6.7846 8.8593 | −1.639 | 0.0051 |
| Our DFT code | r2scan+rvv10 | 500 | Cu8Mg4Se12O32 | 14.727 | 13 | −144623.68215 | 6.7165 8.8088 | −1.698 | 0.0091 |
| Our DFT code | r2scan+rvv10 | 500 | Cu8Mg4Se12O32 | 14.790 | 13 | −144623.69848 | 6.6588 8.7470 | −1.884 | 0.0032 |
| Our DFT code | r2scan+rvv10 | 500 | Cu8Mg4Se12O32 | 14.818 | 13 | −144623.69943 | 6.6369 8.7261 | −1.927 | 0.0060 |
